# A comparison of methods: CeV3SbF20 (part 1 of 2)

The nominal charges in CeV3SbF20 are Ce +3, V +4, Sb +5 and F -1.

VASP's OUTCAR for polymorph S1, relaxed in r2SCAN+D3(BJ)
  FREE ENERGIE OF THE ION-ELECTRON SYSTEM (eV)
  ---------------------------------------------------
  free  energy   TOTEN  =      -247.17626412 eV
  energy  without entropy=     -247.17625508  energy(sigma->0) =     -247.17625960
 Edisp (eV)   -1.20098
  in kB      -6.20795    -6.06178    -5.75934     0.00156    -0.04458    -0.05566
  external pressure =       -6.01 kB  Pullay stress =        0.00 kB
 VOLUME and BASIS-vectors are now :
 -----------------------------------------------------------------------------
  energy-cutoff  :      600.00
  volume of cell :      350.15
      direct lattice vectors                 reciprocal lattice vectors
     5.707121587  0.001876702 -0.005123479     0.175232720 -0.069473199 -0.010918345
     2.815652925  7.102726745 -0.005003553    -0.000080275  0.140796161 -0.037846444
     1.458943179  2.322506265  8.637082303     0.000103901  0.000040354  0.115751438
  length of vectors
     5.707124196  7.640461612  9.062104681     0.188818013  0.145794097  0.115751491

VASP's OUTCAR for polymorph S1, relaxed in r2SCAN+D4
  FREE ENERGIE OF THE ION-ELECTRON SYSTEM (eV)
  ---------------------------------------------------
  free  energy   TOTEN  =      -246.99085821 eV
  energy  without entropy=     -246.99081049  energy(sigma->0) =     -246.99083435
  Edisp (eV):   -1.01709
  in kB      -3.07295    -4.42774    -3.30450     1.43952    -0.44251     0.70141
  external pressure =       -3.60 kB  Pullay stress =        0.00 kB
 VOLUME and BASIS-vectors are now :
 -----------------------------------------------------------------------------
  energy-cutoff  :      600.00
  volume of cell :      351.52
      direct lattice vectors                 reciprocal lattice vectors
     5.706928724  0.000000000 -0.000000000     0.175225598 -0.069482546 -0.010610449
     2.818169999  7.107044212  0.000000000    -0.000000000  0.140705471 -0.037538657
     1.441671321  2.312216235  8.666838363     0.000000000 -0.000000000  0.115382330
  length of vectors
     5.706928724  7.645401204  9.085089285     0.188797288  0.145626853  0.115382330

VASP's OUTCAR for polymorph S1, relaxed in r2SCAN+rVV10
  FREE ENERGIE OF THE ION-ELECTRON SYSTEM (eV)
  ---------------------------------------------------
  free  energy   TOTEN  =      -238.98456964 eV
  energy  without entropy=     -238.96373605  energy(sigma->0) =     -238.97415284
  in kB      -6.17675    -5.79841    -5.76435    -0.11613     0.08009     0.13864
  external pressure =       -5.91 kB  Pullay stress =        0.00 kB
 VOLUME and BASIS-vectors are now :
 -----------------------------------------------------------------------------
  energy-cutoff  :      600.00
  volume of cell :      344.20
      direct lattice vectors                 reciprocal lattice vectors
     5.701441055 -0.000000000  0.000000000     0.175394254 -0.069859560 -0.011158146
     2.810530252  7.056312059  0.000000000     0.000000000  0.141717088 -0.038265773
     1.464412148  2.310136176  8.555577114    -0.000000000 -0.000000000  0.116882822
  length of vectors
     5.701441055  7.595434166  8.982156302     0.189124315  0.146792379  0.116882822

VASP's OUTCAR for polymorph F1, relaxed in r2SCAN+rVV10
  FREE ENERGIE OF THE ION-ELECTRON SYSTEM (eV)
  ---------------------------------------------------
  free  energy   TOTEN  =      -477.76859175 eV
  energy  without entropy=     -477.70271484  energy(sigma->0) =     -477.73565329
  in kB      -6.36477    -6.50817    -5.92587     0.74093    -0.03329     0.31352
  external pressure =       -6.27 kB  Pullay stress =        0.00 kB
 VOLUME and BASIS-vectors are now :
 -----------------------------------------------------------------------------
  energy-cutoff  :      600.00
  volume of cell :      690.68
      direct lattice vectors                 reciprocal lattice vectors
     5.479126000 -0.000000000  0.000000000     0.182510860 -0.030379497 -0.019336957
     1.590037000  9.552463000  0.000000000     0.000000000  0.104685043 -0.009451312
     1.596458000  1.191407000 13.196315000    -0.000000000 -0.000000000  0.075778731
  length of vectors
     5.479126000  9.683892143 13.345818010     0.186029691  0.105110825  0.075778731

VASP's OUTCAR for polymorph S6, relaxed in r2SCAN+D3(BJ)
  FREE ENERGIE OF THE ION-ELECTRON SYSTEM (eV)
  ---------------------------------------------------
  free  energy   TOTEN  =      -494.21393348 eV
  energy  without entropy=     -494.15408767  energy(sigma->0) =     -494.18401058
 Edisp (eV)   -2.43695
  in kB      -8.66917    -7.42555    -7.86366     0.00000     0.00000     0.46846
  external pressure =       -7.99 kB  Pullay stress =        0.00 kB
 VOLUME and BASIS-vectors are now :
 -----------------------------------------------------------------------------
  energy-cutoff  :      600.00
  volume of cell :      692.16
      direct lattice vectors                 reciprocal lattice vectors
     0.000000000 -5.345804563  0.000000000     0.000000000 -0.187062581  0.000000000
    -8.552602023 -0.000000000 -0.018415781    -0.116993340  0.000000000  0.032443590
    -4.200709677 -0.000000000-15.147986009     0.000142232  0.000000000 -0.066054819
  length of vectors
     5.345804563  8.552621850 15.719651456     0.187062581  0.121408517  0.066054972

VASP's OUTCAR for polymorph S6, relaxed in r2SCAN+D4
  FREE ENERGIE OF THE ION-ELECTRON SYSTEM (eV)
  ---------------------------------------------------
  free  energy   TOTEN  =      -493.84393501 eV
  energy  without entropy=     -493.77960767  energy(sigma->0) =     -493.81177134
  Edisp (eV):   -2.06780
  in kB      -7.93441    -6.66707    -7.52077     0.00000     0.00000     0.42290
  external pressure =       -7.37 kB  Pullay stress =        0.00 kB
 VOLUME and BASIS-vectors are now :
 -----------------------------------------------------------------------------
  energy-cutoff  :      600.00
  volume of cell :      692.24
      direct lattice vectors                 reciprocal lattice vectors
    -0.000000000 -5.346210565 -0.000000000     0.000000000 -0.187048375  0.000000000
    -8.552612344  0.000000000 -0.018366464    -0.116993007  0.000000000  0.032441708
    -4.200626748  0.000000000-15.148523113     0.000141845  0.000000000 -0.066052369
  length of vectors
     5.346210565  8.552632065 15.720146869     0.187048375  0.121407694  0.066052521

VASP's OUTCAR for polymorph S6, relaxed in r2SCAN+rVV10
  FREE ENERGIE OF THE ION-ELECTRON SYSTEM (eV)
  ---------------------------------------------------
  free  energy   TOTEN  =      -477.81583498 eV
  energy  without entropy=     -477.75527169  energy(sigma->0) =     -477.78555334
  in kB      -7.65723    -6.73823    -6.40349     0.00000     0.00000     0.37761
  external pressure =       -6.93 kB  Pullay stress =        0.00 kB
 VOLUME and BASIS-vectors are now :
 -----------------------------------------------------------------------------
  energy-cutoff  :      600.00
  volume of cell :      679.33
      direct lattice vectors                 reciprocal lattice vectors
     0.000000000 -5.315804000  0.000000000    -0.000000000 -0.188118298  0.000000000
    -8.464729301  0.000000000  0.000000000    -0.118137269  0.000000000  0.032278941
    -4.125041811  0.000000000-15.097185763    -0.000000000 -0.000000000 -0.066237510
  length of vectors
     5.315804000  8.464729301 15.650590656     0.188118298  0.122467728  0.066237510

VASP's OUTCAR for polymorph S9, relaxed in r2SCAN+D3(BJ)
  FREE ENERGIE OF THE ION-ELECTRON SYSTEM (eV)
  ---------------------------------------------------
  free  energy   TOTEN  =      -494.03018942 eV
  energy  without entropy=     -493.98352535  energy(sigma->0) =     -494.00685739
 Edisp (eV)   -2.38202
  in kB      -5.55760    -7.41095    -5.03860     0.15425     0.36178    -0.13053
  external pressure =       -6.00 kB  Pullay stress =        0.00 kB
 VOLUME and BASIS-vectors are now :
 -----------------------------------------------------------------------------
  energy-cutoff  :      600.00
  volume of cell :      706.75
      direct lattice vectors                 reciprocal lattice vectors
     8.153789264  0.005152580  0.007207753     0.122575699  0.032230193  0.052376369
    -2.202502646  8.375806912  0.000370882    -0.000099312  0.119364171  0.027017569
    -3.803082830 -2.344220992 10.342836675    -0.000085417 -0.000026741  0.096647805
  length of vectors
     8.153794078  8.660551915 11.266458252     0.137138147  0.122383676  0.096647847

VASP's OUTCAR for polymorph S9, relaxed in r2SCAN+D4
  FREE ENERGIE OF THE ION-ELECTRON SYSTEM (eV)
  ---------------------------------------------------
  free  energy   TOTEN  =      -493.68876929 eV
  energy  without entropy=     -493.63627814  energy(sigma->0) =     -493.66252371
  Edisp (eV):   -1.99940
  in kB      -4.41154    -2.46839    -4.98976    -0.43337    -0.18309    -0.12750
  external pressure =       -3.96 kB  Pullay stress =        0.00 kB
 VOLUME and BASIS-vectors are now :
 -----------------------------------------------------------------------------
  energy-cutoff  :      600.00
  volume of cell :      716.10
      direct lattice vectors                 reciprocal lattice vectors
     8.177820437  0.000000000  0.000000000     0.122281971  0.031838421  0.052009380
    -2.199567551  8.447889324  0.000000000    -0.000000000  0.118372763  0.026069604
    -3.814288106 -2.282811980 10.365433933    -0.000000000 -0.000000000  0.096474495
  length of vectors
     8.177820437  8.729543599 11.278397267     0.136643848  0.121209469  0.096474495

VASP's OUTCAR for polymorph S9, relaxed in r2SCAN+rVV10
  FREE ENERGIE OF THE ION-ELECTRON SYSTEM (eV)
  ---------------------------------------------------
  free  energy   TOTEN  =      -477.57039968 eV
  energy  without entropy=     -477.52129856  energy(sigma->0) =     -477.54584912
  in kB      -9.91720   -12.80663   -10.07663     0.42377    -0.96312     0.54512
  external pressure =      -10.93 kB  Pullay stress =        0.00 kB
 VOLUME and BASIS-vectors are now :
 -----------------------------------------------------------------------------
  energy-cutoff  :      600.00
  volume of cell :      707.49
      direct lattice vectors                 reciprocal lattice vectors
     8.154762462 -0.000000000  0.000000000     0.122627729  0.032298796  0.052483143
    -2.208062828  8.383276319  0.000000000     0.000000000  0.119285105  0.027045136
    -3.811201876 -2.346379886 10.348928200    -0.000000000 -0.000000000  0.096628364
  length of vectors
     8.154762462  8.669190464 11.275241603     0.137241584  0.122312615  0.096628364

VASP's OUTCAR for polymorph F2, relaxed in r2SCAN+D3(BJ)
  FREE ENERGIE OF THE ION-ELECTRON SYSTEM (eV)
  ---------------------------------------------------
  free  energy   TOTEN  =      -494.15653756 eV
  energy  without entropy=     -494.12161488  energy(sigma->0) =     -494.13907622
 Edisp (eV)   -2.32678
  in kB      -6.03510    -6.09757    -5.74257    -0.98604     0.38573     0.27197
  external pressure =       -5.96 kB  Pullay stress =        0.00 kB
 VOLUME and BASIS-vectors are now :
 -----------------------------------------------------------------------------
  energy-cutoff  :      600.00
  volume of cell :      722.14
      direct lattice vectors                 reciprocal lattice vectors
     6.655369500 -0.010044814 -0.017112891     0.150298511  0.023548940  0.003248058
    -1.533419465  9.787061976 -0.001315947     0.000186484  0.102206613  0.012532931
    -0.026600414 -1.359835279 11.089913305     0.000231948  0.000048466  0.090178530
  length of vectors
     6.655399081  9.906460473 11.173004819     0.152166833  0.102972330  0.090178841

VASP's OUTCAR for polymorph F2, relaxed in r2SCAN+D4
  FREE ENERGIE OF THE ION-ELECTRON SYSTEM (eV)
  ---------------------------------------------------
  free  energy   TOTEN  =      -493.80431222 eV
  energy  without entropy=     -493.76716665  energy(sigma->0) =     -493.78573943
  Edisp (eV):   -1.97027
  in kB      -7.97371    -7.73616    -7.76597     0.42802     0.08109    -0.64051
  external pressure =       -7.83 kB  Pullay stress =        0.00 kB
 VOLUME and BASIS-vectors are now :
 -----------------------------------------------------------------------------
  energy-cutoff  :      600.00
  volume of cell :      725.62
      direct lattice vectors                 reciprocal lattice vectors
     6.670736771 -0.008056718 -0.008872830     0.149940835  0.023460753  0.003023279
    -1.533997530  9.802495595  0.011558556     0.000139670  0.102022111  0.012367989
    -0.013263566 -1.345328085 11.097606066     0.000119736 -0.000087502  0.090099059
  length of vectors
     6.670747537  9.921804368 11.178861480     0.151795261  0.102769148  0.090099182

VASP's OUTCAR for polymorph F2, relaxed in r2SCAN+rVV10
  FREE ENERGIE OF THE ION-ELECTRON SYSTEM (eV)
  ---------------------------------------------------
  free  energy   TOTEN  =      -477.75449032 eV
  energy  without entropy=     -477.71738005  energy(sigma->0) =     -477.73593518
  in kB      -2.90358    -2.63021    -1.29596    -0.96093    -0.14039    -0.23241
  external pressure =       -2.28 kB  Pullay stress =        0.00 kB
 VOLUME and BASIS-vectors are now :
 -----------------------------------------------------------------------------
  energy-cutoff  :      600.00
  volume of cell :      711.02
      direct lattice vectors                 reciprocal lattice vectors
     6.614750797 -0.025893932  0.001474674     0.151082670 -0.023995918  0.003012127
     1.547507049  9.737425611 -0.047484913     0.000404421  0.102568655 -0.013046465
     0.002923730  1.402345031 11.025041806    -0.000018466  0.000444973  0.090646010
  length of vectors
     6.614801643  9.859740889 11.113870926     0.153006046  0.103395855  0.090647104

VASP's OUTCAR for polymorph S11, relaxed in r2SCAN+D3(BJ)
  FREE ENERGIE OF THE ION-ELECTRON SYSTEM (eV)
  ---------------------------------------------------
  free  energy   TOTEN  =      -494.09443318 eV
  energy  without entropy=     -494.03447157  energy(sigma->0) =     -494.06445238
 Edisp (eV)   -2.29466
  in kB      -9.68591    -8.98592    -9.76394    -0.50880     0.40772    -0.37097
  external pressure =       -9.48 kB  Pullay stress =        0.00 kB
 VOLUME and BASIS-vectors are now :
 -----------------------------------------------------------------------------
  energy-cutoff  :      600.00
  volume of cell :      733.53
      direct lattice vectors                 reciprocal lattice vectors
     5.350573595  0.000000000  0.000000000     0.186895850 -0.041314524 -0.026792236
     2.327836461 10.530509243  0.000000000     0.000000000  0.094962169 -0.014983418
     2.320360972  2.054131485 13.018710580     0.000000000 -0.000000000  0.076812523
  length of vectors
     5.350573595 10.784732148 13.382464510     0.193273828  0.096136967  0.076812523

VASP's OUTCAR for polymorph S11, relaxed in r2SCAN+D4
  FREE ENERGIE OF THE ION-ELECTRON SYSTEM (eV)
  ---------------------------------------------------
  free  energy   TOTEN  =      -493.72960520 eV
  energy  without entropy=     -493.66974666  energy(sigma->0) =     -493.69967593
  Edisp (eV):   -1.97644
  in kB      -4.35013    -4.86047    -6.39171     0.58397     0.72042     0.04945
  external pressure =       -5.20 kB  Pullay stress =        0.00 kB
 VOLUME and BASIS-vectors are now :
 -----------------------------------------------------------------------------
  energy-cutoff  :      600.00
  volume of cell :      725.03
      direct lattice vectors                 reciprocal lattice vectors
     5.334260650 -0.001038194 -0.002348060     0.187447409 -0.041323749 -0.027153762
     2.309455082 10.452621434  0.035349495     0.000012379  0.095715059 -0.014197274
     2.309724820  1.929228879 13.008472306     0.000033801 -0.000267557  0.076906656
  length of vectors
     5.334261268 10.704771236 13.352044957     0.193859512  0.096762262  0.076907129

VASP's OUTCAR for polymorph S11, relaxed in r2SCAN+rVV10
  FREE ENERGIE OF THE ION-ELECTRON SYSTEM (eV)
  ---------------------------------------------------
  free  energy   TOTEN  =      -477.62300928 eV
  energy  without entropy=     -477.56738138  energy(sigma->0) =     -477.59519533
  in kB      -4.61666    -5.67020    -5.65813     0.14059     0.04092     0.15945
  external pressure =       -5.31 kB  Pullay stress =        0.00 kB
 VOLUME and BASIS-vectors are now :
 -----------------------------------------------------------------------------
  energy-cutoff  :      600.00
  volume of cell :      710.73
      direct lattice vectors                 reciprocal lattice vectors
     5.300082000  0.000000000  0.000000000     0.188676326 -0.041782709 -0.027534793
     2.296676000 10.370998000 -0.000000000    -0.000000000  0.096422736 -0.013941683
     2.300981000  1.869544000 12.930042000    -0.000000000  0.000000000  0.077339269
  length of vectors
     5.300082000 10.622255889 13.265583080     0.195199169  0.097425430  0.077339269

VASP's OUTCAR for polymorph F3, relaxed in r2SCAN+D3(BJ)
  FREE ENERGIE OF THE ION-ELECTRON SYSTEM (eV)
  ---------------------------------------------------
  free  energy   TOTEN  =      -494.03880672 eV
  energy  without entropy=     -493.98331881  energy(sigma->0) =     -494.01106277
 Edisp (eV)   -2.30386
  in kB     -10.51193   -13.17888   -12.75705    -0.14771    -0.77056    -0.03128
  external pressure =      -12.15 kB  Pullay stress =        0.00 kB
 VOLUME and BASIS-vectors are now :
 -----------------------------------------------------------------------------
  energy-cutoff  :      600.00
  volume of cell :      728.85
      direct lattice vectors                 reciprocal lattice vectors
     8.139164646  0.010534400  0.004654233     0.122905897 -0.023877873 -0.021440509
     1.599716834  8.242955276 -0.009776077    -0.000150037  0.121330316 -0.012239073
     2.109023021  1.098721946 10.866170471    -0.000052778  0.000119386  0.092026914
  length of vectors
     8.139172794  8.396755397 11.123346112     0.127026405  0.121946148  0.092027007

VASP's OUTCAR for polymorph F3, relaxed in r2SCAN+D4
  FREE ENERGIE OF THE ION-ELECTRON SYSTEM (eV)
  ---------------------------------------------------
  free  energy   TOTEN  =      -493.67593429 eV
  energy  without entropy=     -493.60525118  energy(sigma->0) =     -493.64059273
  Edisp (eV):   -1.95857
  in kB      -9.35705   -12.09148   -12.32562    -0.14008     0.29368    -0.10700
  external pressure =      -11.26 kB  Pullay stress =        0.00 kB
 VOLUME and BASIS-vectors are now :
 -----------------------------------------------------------------------------
  energy-cutoff  :      600.00
  volume of cell :      729.35
      direct lattice vectors                 reciprocal lattice vectors
     8.130843007  0.009716852  0.002209221     0.123022984 -0.023990323 -0.021482665
     1.607444790  8.247654246 -0.005178029    -0.000141667  0.121266686 -0.011977459
     2.109630309  1.076920858 10.878414348    -0.000025051  0.000062594  0.091923823
  length of vectors
     8.130849113  8.402839171 11.133292294     0.127167980  0.121856837  0.091923848

VASP's OUTCAR for polymorph F3, relaxed in r2SCAN+rVV10
  FREE ENERGIE OF THE ION-ELECTRON SYSTEM (eV)
  ---------------------------------------------------
  free  energy   TOTEN  =      -477.52436988 eV
  energy  without entropy=     -477.46380870  energy(sigma->0) =     -477.49408929
  in kB      -6.87411   -10.04938    -9.25419    -0.19321     0.33290     0.16230
  external pressure =       -8.73 kB  Pullay stress =        0.00 kB
 VOLUME and BASIS-vectors are now :
 -----------------------------------------------------------------------------
  energy-cutoff  :      600.00
  volume of cell :      713.97
      direct lattice vectors                 reciprocal lattice vectors
     8.089764000  0.000000000  0.000000000     0.123613000 -0.023517387 -0.021650330
     1.554523000  8.170944000  0.000000000     0.000000000  0.122384880 -0.012454741
     2.100920000  1.099210000 10.801243000     0.000000000 -0.000000000  0.092581937
  length of vectors
     8.089764000  8.317503689 11.058434691     0.127679200  0.123016988  0.092581937

VASP's OUTCAR for polymorph S17, relaxed in r2SCAN+D3(BJ)
  FREE ENERGIE OF THE ION-ELECTRON SYSTEM (eV)
  ---------------------------------------------------
  free  energy   TOTEN  =      -494.03994200 eV
  energy  without entropy=     -493.98519026  energy(sigma->0) =     -494.01256613
 Edisp (eV)   -2.42395
  in kB      -7.69188    -7.89078    -6.39673    -0.00000     0.00000     0.38008
  external pressure =       -7.33 kB  Pullay stress =        0.00 kB
 VOLUME and BASIS-vectors are now :
 -----------------------------------------------------------------------------
  energy-cutoff  :      600.00
  volume of cell :      695.55
      direct lattice vectors                 reciprocal lattice vectors
     0.000000000 -5.412288357  0.000000000    -0.051759632 -0.184764731 -0.033039619
    -9.638225337  2.706144178 -0.034171256    -0.103785159  0.000000000  0.008918250
    -1.146119752  2.706144178-13.337843294     0.000265895 -0.000000000 -0.074997488
  length of vectors
     5.412288357 10.010982551 13.657776926     0.194701519  0.104167626  0.074997960

VASP's OUTCAR for polymorph S17, relaxed in r2SCAN+D4
  FREE ENERGIE OF THE ION-ELECTRON SYSTEM (eV)
  ---------------------------------------------------
  free  energy   TOTEN  =      -493.67586843 eV
  energy  without entropy=     -493.62137650  energy(sigma->0) =     -493.64862246
  Edisp (eV):   -2.02226
  in kB      -7.10383    -7.60436    -7.67282    -0.00000     0.00000     0.08090
  external pressure =       -7.46 kB  Pullay stress =        0.00 kB
 VOLUME and BASIS-vectors are now :
 -----------------------------------------------------------------------------
  energy-cutoff  :      600.00
  volume of cell :      708.84
      direct lattice vectors                 reciprocal lattice vectors
     0.000000000 -5.435322080  0.000000000    -0.051264225 -0.183981737 -0.032017261
    -9.742311038  2.717661040 -0.017739519    -0.102664476  0.000000000  0.010668953
    -1.391371115  2.717661040-13.388791569     0.000136026 -0.000000000 -0.074703475
  length of vectors
     5.435322080 10.114278055 13.732491937     0.193655378  0.103217350  0.074703599

VASP's OUTCAR for polymorph S17, relaxed in r2SCAN+rVV10
  FREE ENERGIE OF THE ION-ELECTRON SYSTEM (eV)
  ---------------------------------------------------
  free  energy   TOTEN  =      -477.60760962 eV
  energy  without entropy=     -477.55205748  energy(sigma->0) =     -477.57983355
  in kB      -7.14343    -6.99069    -5.97661    -0.00000     0.00000    -0.06753
  external pressure =       -6.70 kB  Pullay stress =        0.00 kB
 VOLUME and BASIS-vectors are now :
 -----------------------------------------------------------------------------
  energy-cutoff  :      600.00
  volume of cell :      681.84
      direct lattice vectors                 reciprocal lattice vectors
    -0.000000000 -5.371666000  0.000000000    -0.052226568 -0.186161984 -0.033412517
    -9.573671430  2.685833000 -0.000000000    -0.104453136  0.000000000  0.008598595
    -1.091436799  2.685833000-13.258444400     0.000000000 -0.000000000 -0.075423630
  length of vectors
     5.371666000  9.943283338 13.571708849     0.196214920  0.104806457  0.075423630

VASP's OUTCAR for polymorph S8, relaxed in r2SCAN+D3(BJ)
  FREE ENERGIE OF THE ION-ELECTRON SYSTEM (eV)
  ---------------------------------------------------
  free  energy   TOTEN  =      -494.12033224 eV
  energy  without entropy=     -494.06105023  energy(sigma->0) =     -494.09069123
 Edisp (eV)   -2.33356
  in kB      -6.30914    -7.11029    -7.73642     0.31082    -1.01254    -0.44150
  external pressure =       -7.05 kB  Pullay stress =        0.00 kB
 VOLUME and BASIS-vectors are now :
 -----------------------------------------------------------------------------
  energy-cutoff  :      600.00
  volume of cell :      721.08
      direct lattice vectors                 reciprocal lattice vectors
     5.388790682  0.010656587  0.002908011     0.185634598 -0.027581027 -0.017906727
     1.528083816 10.298014494 -0.020360634    -0.000182565  0.097098556 -0.017515987
     1.602114422  2.347001700 12.993728550    -0.000041831  0.000158322  0.076936765
  length of vectors
     5.388802003 10.410790422 13.300833403     0.188524714  0.098665965  0.076936939

VASP's OUTCAR for polymorph S8, relaxed in r2SCAN+D4
  FREE ENERGIE OF THE ION-ELECTRON SYSTEM (eV)
  ---------------------------------------------------
  free  energy   TOTEN  =      -493.75017988 eV
  energy  without entropy=     -493.68501694  energy(sigma->0) =     -493.71759841
  Edisp (eV):   -1.99252
  in kB      -3.94832    -2.71712    -3.45673    -0.52312     0.32040    -1.02560
  external pressure =       -3.37 kB  Pullay stress =        0.00 kB
 VOLUME and BASIS-vectors are now :
 -----------------------------------------------------------------------------
  energy-cutoff  :      600.00
  volume of cell :      718.41
      direct lattice vectors                 reciprocal lattice vectors
     5.377166000 -0.000000000  0.000000000     0.185971569 -0.027563019 -0.017989310
     1.519790000 10.254237000  0.000000000     0.000000000  0.097520664 -0.016762934
     1.592249000  2.239577000 13.029046000    -0.000000000 -0.000000000  0.076751590
  length of vectors
     5.377166000 10.366249953 13.315667527     0.188861748  0.098950876  0.076751590
